# Phonons of S112 in DFT: MoXeO3

Calculated with VASP (r²SCAN+rVV10) and phonopy.

## The displacements

| Run | Atom | Displacement (Å) | Energy above the undisplaced cell (meV) | Restoring force over displacement (eV/Å²) | Electronic steps |
| --- | --- | --- | --- | --- | --- |
| 1 | O 1 | 0.0074 −0.0186 0.0000 | 0.93 | 4.247 | 12 |
| 2 | O 1 | −0.0200 −0.0001 0.0000 | 0.60 | 3.322 | 12 |
| 3 | O 1 | −0.0018 −0.0000 −0.0199 | 10.81 | 54.959 | 12 |
| 4 | O 3 | 0.0074 −0.0186 0.0000 | 6.62 | 32.235 | 14 |
| 5 | O 3 | −0.0200 −0.0001 0.0000 | 4.71 | 24.338 | 11 |
| 6 | O 3 | −0.0018 −0.0000 −0.0199 | 1.24 | 5.699 | 10 |
| 7 | O 5 | 0.0074 −0.0186 0.0000 | 0.73 | 4.212 | 11 |
| 8 | O 5 | −0.0200 −0.0001 0.0000 | 0.78 | 3.592 | 11 |
| 9 | O 5 | −0.0018 −0.0000 −0.0199 | 9.66 | 49.453 | 15 |
| 10 | O 7 | 0.0074 −0.0186 0.0000 | 6.88 | 34.609 | 11 |
| 11 | O 7 | −0.0200 −0.0001 0.0000 | 4.67 | 23.314 | 12 |
| 12 | O 7 | −0.0018 −0.0000 −0.0199 | 1.13 | 5.372 | 13 |
| 13 | O 9 | 0.0074 −0.0186 0.0000 | 2.16 | 10.828 | 13 |
| 14 | O 9 | −0.0200 −0.0001 0.0000 | 3.33 | 16.781 | 13 |
| 15 | O 9 | −0.0018 −0.0000 −0.0199 | 1.98 | 9.019 | 10 |
| 16 | O 11 | 0.0074 −0.0186 0.0000 | 2.08 | 10.780 | 11 |
| 17 | O 11 | −0.0200 −0.0001 0.0000 | 3.32 | 17.014 | 13 |
| 18 | O 11 | −0.0018 −0.0000 −0.0199 | 1.70 | 8.438 | 10 |
| 19 | O 13 | 0.0074 −0.0186 0.0000 | 0.85 | 4.145 | 11 |
| 20 | O 13 | −0.0200 −0.0001 0.0000 | 0.68 | 3.522 | 13 |
| 21 | O 13 | −0.0018 −0.0000 −0.0199 | 11.42 | 54.771 | 14 |
| 22 | O 15 | 0.0074 −0.0186 0.0000 | 6.52 | 32.501 | 11 |
| 23 | O 15 | −0.0200 −0.0001 0.0000 | 4.85 | 24.210 | 11 |
| 24 | O 15 | −0.0018 −0.0000 −0.0199 | 1.25 | 5.424 | 11 |
| 25 | O 17 | 0.0074 −0.0186 0.0000 | 0.76 | 4.255 | 11 |
| 26 | O 17 | −0.0200 −0.0001 0.0000 | 0.72 | 3.498 | 11 |
| 27 | O 17 | −0.0018 −0.0000 −0.0199 | 9.76 | 49.653 | 14 |
| 28 | O 19 | 0.0074 −0.0186 0.0000 | 6.72 | 34.653 | 15 |
| 29 | O 19 | −0.0200 −0.0001 0.0000 | 4.84 | 23.246 | 11 |
| 30 | O 19 | −0.0018 −0.0000 −0.0199 | 1.21 | 5.430 | 11 |
| 31 | O 21 | 0.0074 −0.0186 0.0000 | 2.20 | 10.925 | 11 |
| 32 | O 21 | −0.0200 −0.0001 0.0000 | 3.35 | 16.670 | 13 |
| 33 | O 21 | −0.0018 −0.0000 −0.0199 | 1.87 | 8.804 | 11 |
| 34 | O 23 | 0.0074 −0.0186 0.0000 | 2.13 | 10.787 | 13 |
| 35 | O 23 | −0.0200 −0.0001 0.0000 | 3.42 | 17.194 | 13 |
| 36 | O 23 | −0.0018 −0.0000 −0.0199 | 1.60 | 8.268 | 11 |
| 37 | O 25 | 0.0074 −0.0186 0.0000 | 0.86 | 4.018 | 13 |
| 38 | O 25 | −0.0200 −0.0001 0.0000 | 0.75 | 3.825 | 11 |
| 39 | O 25 | −0.0018 −0.0000 −0.0199 | 11.22 | 54.663 | 14 |
| 40 | O 27 | 0.0074 −0.0186 0.0000 | 6.50 | 32.329 | 11 |
| 41 | O 27 | −0.0200 −0.0001 0.0000 | 4.83 | 24.090 | 15 |
| 42 | O 27 | −0.0018 −0.0000 −0.0199 | 1.22 | 5.283 | 11 |
| 43 | O 29 | 0.0074 −0.0186 0.0000 | 0.83 | 4.444 | 11 |
| 44 | O 29 | −0.0200 −0.0001 0.0000 | 0.62 | 3.288 | 11 |
| 45 | O 29 | −0.0018 −0.0000 −0.0199 | 10.18 | 49.857 | 14 |
| 46 | O 31 | 0.0074 −0.0186 0.0000 | 6.70 | 34.482 | 11 |
| 47 | O 31 | −0.0200 −0.0001 0.0000 | 4.90 | 23.341 | 11 |
| 48 | O 31 | −0.0018 −0.0000 −0.0199 | 1.25 | 5.546 | 11 |
| 49 | O 33 | 0.0074 −0.0186 0.0000 | 2.24 | 10.938 | 11 |
| 50 | O 33 | −0.0200 −0.0001 0.0000 | 3.37 | 16.513 | 15 |
| 51 | O 33 | −0.0018 −0.0000 −0.0199 | 1.82 | 8.834 | 13 |
| 52 | O 35 | 0.0074 −0.0186 0.0000 | 2.12 | 10.625 | 11 |
| 53 | O 35 | −0.0200 −0.0001 0.0000 | 3.39 | 17.127 | 11 |
| 54 | O 35 | −0.0018 −0.0000 −0.0199 | 1.83 | 8.649 | 10 |
| 55 | Mo 37 | 0.0074 −0.0186 0.0000 | 8.60 | 42.007 | 11 |
| 56 | Mo 37 | −0.0200 −0.0001 0.0000 | 7.92 | 40.016 | 11 |
| 57 | Mo 37 | −0.0018 −0.0000 −0.0199 | 13.62 | 67.674 | 11 |
| 58 | Mo 39 | 0.0074 −0.0186 0.0000 | 8.55 | 44.340 | 11 |
| 59 | Mo 39 | −0.0200 −0.0001 0.0000 | 7.99 | 39.326 | 10 |
| 60 | Mo 39 | −0.0018 −0.0000 −0.0199 | 12.85 | 62.579 | 15 |
| 61 | Mo 41 | 0.0074 −0.0186 0.0000 | 8.65 | 42.024 | 11 |
| 62 | Mo 41 | −0.0200 −0.0001 0.0000 | 7.92 | 40.200 | 11 |
| 63 | Mo 41 | −0.0018 −0.0000 −0.0199 | 13.59 | 67.703 | 11 |
| 64 | Mo 43 | 0.0074 −0.0186 0.0000 | 8.94 | 44.982 | 11 |
| 65 | Mo 43 | −0.0200 −0.0001 0.0000 | 7.89 | 39.591 | 11 |
| 66 | Mo 43 | −0.0018 −0.0000 −0.0199 | 12.19 | 62.316 | 15 |
| 67 | Mo 45 | 0.0074 −0.0186 0.0000 | 8.68 | 41.756 | 13 |
| 68 | Mo 45 | −0.0200 −0.0001 0.0000 | 7.83 | 40.195 | 14 |
| 69 | Mo 45 | −0.0018 −0.0000 −0.0199 | 13.19 | 67.827 | 11 |
| 70 | Mo 47 | 0.0074 −0.0186 0.0000 | 8.76 | 44.698 | 14 |
| 71 | Mo 47 | −0.0200 −0.0001 0.0000 | 7.87 | 39.197 | 11 |
| 72 | Mo 47 | −0.0018 −0.0000 −0.0199 | 12.37 | 62.255 | 11 |
| 73 | Xe 49 | 0.0074 −0.0186 0.0000 | 0.15 | 0.350 | 13 |
| 74 | Xe 49 | −0.0200 −0.0001 0.0000 | 0.03 | 0.262 | 13 |
| 75 | Xe 49 | −0.0018 −0.0000 −0.0199 | 0.12 | 0.406 | 11 |
| 76 | Xe 51 | 0.0074 −0.0186 0.0000 | 0.06 | 0.323 | 13 |
| 77 | Xe 51 | −0.0200 −0.0001 0.0000 | 0.04 | 0.234 | 13 |
| 78 | Xe 51 | −0.0018 −0.0000 −0.0199 | 0.15 | 0.664 | 13 |
| 79 | Xe 53 | 0.0074 −0.0186 0.0000 | 0.14 | 0.570 | 11 |
| 80 | Xe 53 | −0.0200 −0.0001 0.0000 | 0.09 | 0.467 | 11 |
| 81 | Xe 53 | −0.0018 −0.0000 −0.0199 | 0.16 | 0.738 | 11 |
| 82 | Xe 55 | 0.0074 −0.0186 0.0000 | 0.19 | 0.548 | 13 |
| 83 | Xe 55 | −0.0200 −0.0001 0.0000 | 0.03 | 0.284 | 11 |
| 84 | Xe 55 | −0.0018 −0.0000 −0.0199 | 0.11 | 0.579 | 11 |
| 85 | Xe 57 | 0.0074 −0.0186 0.0000 | 0.04 | 0.226 | 11 |
| 86 | Xe 57 | −0.0200 −0.0001 0.0000 | −0.01 | 0.142 | 11 |
| 87 | Xe 57 | −0.0018 −0.0000 −0.0199 | 0.06 | 0.301 | 11 |
| 88 | Xe 59 | 0.0074 −0.0186 0.0000 | −0.04 | 0.427 | 13 |
| 89 | Xe 59 | −0.0200 −0.0001 0.0000 | 0.10 | 0.351 | 11 |
| 90 | Xe 59 | −0.0018 −0.0000 −0.0199 | 0.08 | 0.501 | 11 |
| 91 | O 1 | −0.0074 0.0186 −0.0000 | 0.80 | 4.331 | 13 |
| 92 | O 1 | 0.0200 0.0001 −0.0000 | 0.65 | 3.206 | 12 |
| 93 | O 1 | 0.0018 0.0000 0.0199 | 10.05 | 49.992 | 14 |
| 94 | O 3 | −0.0074 0.0186 −0.0000 | 6.72 | 34.469 | 11 |
| 95 | O 3 | 0.0200 0.0001 −0.0000 | 4.83 | 23.379 | 14 |
| 96 | O 3 | 0.0018 0.0000 0.0199 | 0.94 | 5.527 | 13 |
| 97 | O 5 | −0.0074 0.0186 −0.0000 | 0.88 | 3.968 | 11 |
| 98 | O 5 | 0.0200 0.0001 −0.0000 | 0.66 | 3.742 | 13 |
| 99 | O 5 | 0.0018 0.0000 0.0199 | 11.10 | 54.592 | 11 |
| 100 | O 7 | −0.0074 0.0186 −0.0000 | 6.54 | 32.389 | 12 |
| 101 | O 7 | 0.0200 0.0001 −0.0000 | 4.80 | 24.142 | 14 |
| 102 | O 7 | 0.0018 0.0000 0.0199 | 0.92 | 5.495 | 13 |
| 103 | O 9 | −0.0074 0.0186 −0.0000 | 2.15 | 10.707 | 11 |
| 104 | O 9 | 0.0200 0.0001 −0.0000 | 3.46 | 17.193 | 11 |
| 105 | O 9 | 0.0018 0.0000 0.0199 | 1.60 | 8.792 | 11 |
| 106 | O 11 | −0.0074 0.0186 −0.0000 | 2.28 | 10.959 | 13 |
| 107 | O 11 | 0.0200 0.0001 −0.0000 | 3.40 | 16.489 | 11 |
| 108 | O 11 | 0.0018 0.0000 0.0199 | 1.72 | 8.786 | 11 |
| 109 | O 13 | −0.0074 0.0186 −0.0000 | 0.80 | 4.299 | 13 |
| 110 | O 13 | 0.0200 0.0001 −0.0000 | 0.66 | 3.406 | 11 |
| 111 | O 13 | 0.0018 0.0000 0.0199 | 9.49 | 49.550 | 11 |
| 112 | O 15 | −0.0074 0.0186 −0.0000 | 6.92 | 34.694 | 11 |
| 113 | O 15 | 0.0200 0.0001 −0.0000 | 4.65 | 23.317 | 11 |
| 114 | O 15 | 0.0018 0.0000 0.0199 | 0.90 | 5.513 | 13 |
| 115 | O 17 | −0.0074 0.0186 −0.0000 | 0.90 | 4.040 | 13 |
| 116 | O 17 | 0.0200 0.0001 −0.0000 | 0.69 | 3.610 | 13 |
| 117 | O 17 | 0.0018 0.0000 0.0199 | 11.09 | 54.843 | 11 |
| 118 | O 19 | −0.0074 0.0186 −0.0000 | 6.67 | 32.347 | 11 |
| 119 | O 19 | 0.0200 0.0001 −0.0000 | 4.63 | 24.174 | 11 |
| 120 | O 19 | 0.0018 0.0000 0.0199 | 0.90 | 5.565 | 13 |
| 121 | O 21 | −0.0074 0.0186 −0.0000 | 2.11 | 10.663 | 11 |
| 122 | O 21 | 0.0200 0.0001 −0.0000 | 3.41 | 17.168 | 11 |
| 123 | O 21 | 0.0018 0.0000 0.0199 | 1.57 | 8.375 | 11 |
| 124 | O 23 | −0.0074 0.0186 −0.0000 | 2.20 | 10.834 | 11 |
| 125 | O 23 | 0.0200 0.0001 −0.0000 | 3.37 | 16.765 | 11 |
| 126 | O 23 | 0.0018 0.0000 0.0199 | 1.74 | 8.638 | 13 |
| 127 | O 25 | −0.0074 0.0186 −0.0000 | 0.77 | 4.217 | 11 |
| 128 | O 25 | 0.0200 0.0001 −0.0000 | 0.75 | 3.715 | 13 |
| 129 | O 25 | 0.0018 0.0000 0.0199 | 9.67 | 49.511 | 11 |
| 130 | O 27 | −0.0074 0.0186 −0.0000 | 6.82 | 34.645 | 11 |
| 131 | O 27 | 0.0200 0.0001 −0.0000 | 4.62 | 23.232 | 15 |
| 132 | O 27 | 0.0018 0.0000 0.0199 | 0.86 | 5.427 | 11 |
| 133 | O 29 | −0.0074 0.0186 −0.0000 | 0.89 | 4.334 | 11 |
| 134 | O 29 | 0.0200 0.0001 −0.0000 | 0.58 | 3.313 | 11 |
| 135 | O 29 | 0.0018 0.0000 0.0199 | 10.69 | 54.865 | 11 |
| 136 | O 31 | −0.0074 0.0186 −0.0000 | 6.64 | 32.269 | 11 |
| 137 | O 31 | 0.0200 0.0001 −0.0000 | 4.62 | 24.336 | 11 |
| 138 | O 31 | 0.0018 0.0000 0.0199 | 1.01 | 5.692 | 11 |
| 139 | O 33 | −0.0074 0.0186 −0.0000 | 2.09 | 10.761 | 11 |
| 140 | O 33 | 0.0200 0.0001 −0.0000 | 3.34 | 16.985 | 11 |
| 141 | O 33 | 0.0018 0.0000 0.0199 | 1.59 | 8.374 | 11 |
| 142 | O 35 | −0.0074 0.0186 −0.0000 | 2.18 | 10.840 | 13 |
| 143 | O 35 | 0.0200 0.0001 −0.0000 | 3.37 | 16.700 | 11 |
| 144 | O 35 | 0.0018 0.0000 0.0199 | 1.67 | 9.108 | 11 |
| 145 | Mo 37 | −0.0074 0.0186 −0.0000 | 8.73 | 44.712 | 14 |
| 146 | Mo 37 | 0.0200 0.0001 −0.0000 | 7.93 | 39.201 | 11 |
| 147 | Mo 37 | 0.0018 0.0000 0.0199 | 12.39 | 62.325 | 11 |
| 148 | Mo 39 | −0.0074 0.0186 −0.0000 | 8.64 | 41.677 | 13 |
| 149 | Mo 39 | 0.0200 0.0001 −0.0000 | 7.88 | 40.110 | 11 |
| 150 | Mo 39 | 0.0018 0.0000 0.0199 | 13.25 | 67.887 | 12 |
| 151 | Mo 41 | −0.0074 0.0186 −0.0000 | 8.69 | 44.746 | 11 |
| 152 | Mo 41 | 0.0200 0.0001 −0.0000 | 8.01 | 39.470 | 11 |
| 153 | Mo 41 | 0.0018 0.0000 0.0199 | 12.42 | 62.319 | 14 |
| 154 | Mo 43 | −0.0074 0.0186 −0.0000 | 8.50 | 42.249 | 13 |
| 155 | Mo 43 | 0.0200 0.0001 −0.0000 | 8.10 | 40.333 | 13 |
| 156 | Mo 43 | 0.0018 0.0000 0.0199 | 13.81 | 67.576 | 14 |
| 157 | Mo 45 | −0.0074 0.0186 −0.0000 | 8.56 | 44.423 | 11 |
| 158 | Mo 45 | 0.0200 0.0001 −0.0000 | 8.08 | 39.389 | 11 |
| 159 | Mo 45 | 0.0018 0.0000 0.0199 | 12.86 | 62.398 | 11 |
| 160 | Mo 47 | −0.0074 0.0186 −0.0000 | 8.58 | 41.996 | 13 |
| 161 | Mo 47 | 0.0200 0.0001 −0.0000 | 7.96 | 39.986 | 11 |
| 162 | Mo 47 | 0.0018 0.0000 0.0199 | 13.62 | 67.533 | 14 |
| 163 | Xe 49 | −0.0074 0.0186 −0.0000 | −0.01 | 0.341 | 11 |
| 164 | Xe 49 | 0.0200 0.0001 −0.0000 | 0.08 | 0.257 | 13 |
| 165 | Xe 49 | 0.0018 0.0000 0.0199 | 0.04 | 0.440 | 13 |
| 166 | Xe 51 | −0.0074 0.0186 −0.0000 | 0.07 | 0.327 | 11 |
| 167 | Xe 51 | 0.0200 0.0001 −0.0000 | 0.05 | 0.238 | 11 |
| 168 | Xe 51 | 0.0018 0.0000 0.0199 | 0.12 | 0.673 | 11 |
| 169 | Xe 53 | −0.0074 0.0186 −0.0000 | 0.09 | 0.578 | 13 |
| 170 | Xe 53 | 0.0200 0.0001 −0.0000 | 0.09 | 0.458 | 11 |
| 171 | Xe 53 | 0.0018 0.0000 0.0199 | 0.13 | 0.785 | 13 |
| 172 | Xe 55 | −0.0074 0.0186 −0.0000 | 0.04 | 0.534 | 13 |
| 173 | Xe 55 | 0.0200 0.0001 −0.0000 | 0.08 | 0.296 | 11 |
| 174 | Xe 55 | 0.0018 0.0000 0.0199 | 0.13 | 0.550 | 13 |
| 175 | Xe 57 | −0.0074 0.0186 −0.0000 | 0.05 | 0.228 | 13 |
| 176 | Xe 57 | 0.0200 0.0001 −0.0000 | 0.06 | 0.135 | 11 |
| 177 | Xe 57 | 0.0018 0.0000 0.0199 | 0.07 | 0.302 | 13 |
| 178 | Xe 59 | −0.0074 0.0186 −0.0000 | 0.23 | 0.443 | 13 |
| 179 | Xe 59 | 0.0200 0.0001 −0.0000 | 0.04 | 0.359 | 11 |
| 180 | Xe 59 | 0.0018 0.0000 0.0199 | 0.13 | 0.486 | 13 |

## The run that the report quotes

```
DAV:   6    -0.906235633725E+03   -0.31398E-04   -0.24962E-03  3560   0.254E-01    0.157E-01
DAV:   7    -0.906235668477E+03   -0.34752E-04   -0.90586E-04  3616   0.164E-01    0.634E-02
DAV:   8    -0.906235766301E+03   -0.97824E-04   -0.21849E-04  3576   0.717E-02    0.329E-02
DAV:   9    -0.906235792746E+03   -0.26444E-04   -0.40929E-05  3536   0.244E-02    0.167E-02
DAV:  10    -0.906235789777E+03    0.29690E-05   -0.22796E-05  2848   0.174E-02    0.663E-03
DAV:  11    -0.906235791847E+03   -0.20706E-05   -0.82701E-06  2008   0.118E-02    0.377E-03
DAV:  12    -0.906235790640E+03    0.12072E-05   -0.30791E-06  1640   0.648E-03
   1 F= -.90623579E+03 E0= -.90623579E+03  d E =-.590068E-46
```

```
  FREE ENERGIE OF THE ION-ELECTRON SYSTEM (eV)
  ---------------------------------------------------
  free  energy   TOTEN  =      -906.23579064 eV

  energy  without entropy=     -906.23579064  energy(sigma->0) =     -906.23579064
 POSITION                                       TOTAL-FORCE (eV/Angst)
 -----------------------------------------------------------------------------------
     -2.25877     -0.86373    -14.89346        -0.039039      0.024739      1.059037
     -7.59121     -0.89168    -14.89060        -0.001570      0.003690      0.003965
     -6.20601     -2.14725    -16.79776        -0.014030      0.007195      0.012345
     -0.87357     -2.11931    -16.80061        -0.032505      0.030513      0.094453
     -2.02325     -1.96613     -3.18918         0.000598     -0.007076     -0.027467
     -7.35569     -1.99407     -3.18633         0.002824     -0.003985     -0.022621
     -3.40917     -0.67431     -1.29720        -0.014779      0.008279      0.002789
     -8.74161     -0.70225     -1.29434         0.012365     -0.004142      0.002334
     -3.60927     -2.07311    -17.10232         0.062452      0.040420      0.090644
     -8.94172     -2.10105    -17.09947        -0.006994     -0.004228      0.010206
     -0.68056     -0.71636     -0.97997        -0.005218      0.002075     -0.031390
     -6.01300     -0.74430     -0.97712        -0.001840     -0.004765      0.004423
     -4.74726     -3.47511    -14.87732         0.001405      0.004169      0.042607
    -10.07970     -3.50306    -14.87446         0.000117      0.001429      0.037008
     -3.38014     -4.79403    -16.76450         0.007288     -0.011220      0.007358
     -8.71258     -4.82197    -16.76164        -0.003276      0.002184      0.007090
     -4.54749     -4.66076     -3.18181         0.000678     -0.004163     -0.017262
      0.78495     -4.63282     -3.18467        -0.000149     -0.003422     -0.016863
     -5.90807     -3.35059     -1.28796         0.007150     -0.001546      0.000749
     -0.57563     -3.32265     -1.29082         0.015114     -0.014602     -0.000612
     -6.10777     -4.74647    -17.07311        -0.004908     -0.001199      0.002325
     -0.77533     -4.71853    -17.07596        -0.000079      0.001343      0.009028
     -3.17791     -3.40068     -0.98811        -0.007937     -0.013068      0.005163
     -8.51035     -3.42862     -0.98526         0.001625     -0.000444      0.004062
     -7.25884     -6.16681    -14.86748        -0.002557      0.001856      0.031476
     -1.92640     -6.13887    -14.87033         0.000006      0.005086      0.022260
     -5.87663     -7.47334    -16.75030         0.002160     -0.000489      0.007934
     -0.54419     -7.44539    -16.75316         0.040284     -0.034218      0.036589
     -7.02282     -7.30421     -3.15994         0.002465      0.000902     -0.003632
     -1.69037     -7.27627     -3.16279        -0.001056     -0.000979      0.000964
     -3.08144     -5.99947     -1.27258         0.009676     -0.002322     -0.002145
     -8.41388     -6.02741     -1.26973         0.003777      0.010525     -0.001465
     -8.60675     -7.42835    -17.06997        -0.025445     -0.045409      0.079316
     -3.27430     -7.40041    -17.07283         0.007109      0.006913      0.004932
     -5.67815     -6.07265     -0.95451         0.007974      0.004469      0.010016
     -0.34571     -6.04471     -0.95737        -0.003684     -0.003730      0.006569
     -2.14129     -1.86259     -1.52930         0.057830      0.054676      0.039954
     -7.47373     -1.89053     -1.52644        -0.012221      0.009804      0.008965
     -2.14346     -0.93716    -16.53472        -0.017567     -0.025082     -1.354932
     -7.47775     -0.96513    -16.55178         0.010199     -0.011948     -0.009273
     -4.64206     -4.54105     -1.52175        -0.002303      0.007002      0.011259
      0.69038     -4.51311     -1.52460        -0.005849      0.010426      0.003725
     -4.64618     -3.60329    -16.53640         0.010109      0.018423     -0.050065
     -9.97862     -3.63123    -16.53355         0.008339     -0.005135     -0.042571
     -7.14070     -7.21159     -1.50038        -0.055717     -0.056955      0.007966
     -1.80826     -7.18365     -1.50324         0.000049      0.002204     -0.014890
     -7.14394     -6.28230    -16.52657         0.005346     -0.003553     -0.037915
     -1.81150     -6.25435    -16.52943        -0.015507      0.002779     -0.029623
     -1.98094     -2.99219    -12.17188        -0.002791      0.001116      0.002414
     -7.31338     -3.02013    -12.16902        -0.003113      0.002503      0.001064
     -4.62479     -4.24730     -8.98288         0.000270      0.000119     -0.000313
      0.70765     -4.21936     -8.98574         0.000161      0.000027     -0.000437
     -4.60709     -6.37472    -12.57079        -0.001072      0.000646      0.000302
      0.72535     -6.34678    -12.57364        -0.001390      0.002163      0.001069
     -4.64289     -1.68449     -5.61254         0.000374      0.004136     -0.002179
     -9.97534     -1.71243     -5.60968         0.000440      0.004056     -0.002295
     -7.27120     -7.85263     -9.48965        -0.000182     -0.000224     -0.000229
     -1.93876     -7.82469     -9.49250        -0.000168     -0.000250     -0.000229
     -1.94437     -5.00952     -5.72069         0.002409     -0.005870     -0.001936
     -7.27682     -5.03746     -5.71784         0.002354     -0.005843     -0.002016
 -----------------------------------------------------------------------------------
    total drift:                                0.008830     -0.003428      0.057978
```

## Frequencies at the wave vectors that the supercell holds, in THz

(0.500, 0.500, 0.000): 0.13 0.28 0.37 0.42 0.49 0.52 0.58 0.71 0.73 0.86 0.89 0.92 0.95 1.01 1.08 1.12 1.19 1.41 1.82 2.04 2.19 2.57 2.67 2.93 3.00 3.10 3.18 3.24 3.40 3.51 3.83 4.22 4.24 4.28 4.36 4.43 6.07 6.11 6.41 6.46 6.49 6.55 7.12 7.19 7.38 7.39 7.62 8.36 8.98 9.55 9.57 9.57 9.88 10.01 10.03 10.22 10.67 10.70 10.83 10.85 11.03 11.16 11.94 11.99 12.01 12.03 12.45 12.45 13.41 13.48 13.88 14.10 15.71 19.01 21.11 21.13 21.71 21.76 26.36 26.37 26.85 26.87 28.74 28.91 30.77 30.80 30.88 31.01 31.04 31.41

Further known sources of error: the phonons' missing dipole–dipole term.
